# A search under pressure: In3Ag3N4O16

DFT here is VASP in r²SCAN+rVV10.

S10 at 12 GPa, as DFT relaxed it:
P1; a 3.249, b 9.304, c 9.379, α 84.0, β 84.4, γ 81.5
In 0.009 0.732 0.419
In 0.659 0.445 0.345
In 0.344 0.089 0.394
Ag 0.473 0.541 0.731
Ag 0.390 0.649 0.052
Ag 0.168 0.077 0.888
N 0.737 0.838 0.751
N 0.024 0.380 0.996
N 0.649 0.924 0.142
N 0.073 0.280 0.630
O 0.816 0.348 0.108
O 0.793 0.229 0.366
O 0.810 0.297 0.733
O 0.896 0.947 0.425
O 0.816 0.964 0.724
O 0.278 0.157 0.618
O 0.961 0.509 0.931
O 0.299 0.292 0.941
O 0.480 0.052 0.154
O 0.917 0.895 0.042
O 0.133 0.563 0.262
O 0.475 0.808 0.853
O 0.141 0.387 0.543
O 0.537 0.614 0.489
O 0.543 0.819 0.228
O 0.917 0.738 0.678
In has 4 or 6 O at 1.98–2.30 Å; Ag has 6 or 7 O at 2.19–2.64 Å; N has 3 O at 1.23–1.29 Å.

VASP's OSZICAR for S10 at 12 GPa, and the stress from its OUTCAR, to which the script adds a correction for the finite basis (the Pulay stress):
       N       E                     dE             d eps       ncg     rms          rms(c)
DAV:   1    -0.268495739755E+03   -0.26850E+03   -0.54359E+00 15744   0.251E+01    0.362E+00
DAV:   2    -0.268436271657E+03    0.59468E-01   -0.57535E-01 17280   0.104E+01    0.261E+00
DAV:   3    -0.268445413012E+03   -0.91414E-02   -0.14407E-01 17288   0.386E+00    0.181E+00
DAV:   4    -0.268449682014E+03   -0.42690E-02   -0.43869E-02 17000   0.312E+00    0.416E-01
DAV:   5    -0.268445946051E+03    0.37360E-02   -0.14323E-02 16832   0.195E+00    0.154E-01
DAV:   6    -0.268446280177E+03   -0.33413E-03   -0.28157E-03 17536   0.582E-01    0.151E-01
DAV:   7    -0.268446314261E+03   -0.34084E-04   -0.37619E-04 17120   0.220E-01    0.155E-01
DAV:   8    -0.268446275902E+03    0.38358E-04   -0.10219E-04 13632   0.165E-01    0.483E-02
DAV:   9    -0.268446275517E+03    0.38561E-06   -0.15788E-05  8216   0.977E-02
   1 F= -.26844628E+03 E0= -.26844628E+03  d E =-.265799E-14
  in kB     114.59394   115.25232   115.02899     0.33097     0.00102     0.18245
  external pressure =      114.96 kB  Pullay stress =        0.00 kB

P2 at 12 GPa, as DFT relaxed it:
P1; a 5.909, b 6.396, c 8.560, α 69.7, β 78.4, γ 64.4
In 0.846 0.885 0.992
In 0.307 0.927 0.067
In 0.569 0.437 0.983
Ag 0.231 0.806 0.621
Ag 0.873 0.289 0.283
Ag 0.140 0.395 0.797
N 0.718 0.386 0.632
N 0.078 0.650 0.371
N 0.404 0.142 0.313
N 0.673 0.940 0.650
O 0.617 0.432 0.506
O 0.971 0.641 0.264
O 0.451 0.331 0.254
O 0.451 0.024 0.701
O 0.197 0.787 0.331
O 0.898 0.197 0.690
O 0.842 0.802 0.758
O 0.533 0.959 0.267
O 0.663 0.649 0.077
O 0.479 0.175 0.948
O 0.742 0.973 0.502
O 0.225 0.148 0.418
O 0.070 0.528 0.515
O 0.226 0.732 0.941
O 0.930 0.157 0.036
O 0.630 0.549 0.709
In has 6 O at 2.05–2.48 Å; Ag has 5 or 7 O at 2.24–2.61 Å; N has 3 O at 1.22–1.30 Å.

VASP's OSZICAR for P2 at 12 GPa, and the stress from its OUTCAR, to which the script adds a correction for the finite basis (the Pulay stress):
       N       E                     dE             d eps       ncg     rms          rms(c)
DAV:   1    -0.268066100604E+03   -0.26807E+03   -0.53447E+00 15340   0.253E+01    0.368E+00
DAV:   2    -0.268002729956E+03    0.63371E-01   -0.55933E-01 16764   0.102E+01    0.246E+00
DAV:   3    -0.268011336680E+03   -0.86067E-02   -0.14289E-01 16596   0.375E+00    0.168E+00
DAV:   4    -0.268013555069E+03   -0.22184E-02   -0.29583E-02 16700   0.268E+00    0.348E-01
DAV:   5    -0.268012490684E+03    0.10644E-02   -0.81706E-03 16196   0.147E+00    0.102E-01
DAV:   6    -0.268012650781E+03   -0.16010E-03   -0.16453E-03 16988   0.469E-01    0.184E-01
DAV:   7    -0.268012660509E+03   -0.97282E-05   -0.28529E-04 15404   0.200E-01    0.911E-02
DAV:   8    -0.268012652384E+03    0.81254E-05   -0.36744E-05  9172   0.139E-01    0.387E-02
DAV:   9    -0.268012655426E+03   -0.30421E-05   -0.24573E-05  8348   0.714E-02
   1 F= -.26801266E+03 E0= -.26801266E+03  d E =-.160171E-20
  in kB     114.76536   114.94678   114.76137     0.07197    -0.05771     0.05707
  external pressure =      114.82 kB  Pullay stress =        0.00 kB

S24 at 12 GPa, as DFT relaxed it:
P1; a 3.112, b 8.522, c 10.352, α 91.8, β 92.7, γ 90.0
In 0.465 0.189 0.522
In 0.009 0.487 0.639
In 0.480 0.855 0.620
Ag 0.925 0.331 0.253
Ag 0.002 0.190 0.821
Ag 0.042 0.707 0.087
N 0.464 0.011 0.242
N 0.412 0.408 0.004
N 0.636 0.895 0.905
N 0.232 0.670 0.394
O 0.178 0.476 0.923
O 0.984 0.716 0.681
O 0.075 0.609 0.295
O 0.972 0.035 0.595
O 0.519 0.873 0.207
O 0.157 0.812 0.424
O 0.532 0.270 0.990
O 0.530 0.483 0.109
O 0.544 0.754 0.909
O 0.864 0.965 0.987
O 0.515 0.348 0.695
O 0.261 0.105 0.175
O 0.465 0.593 0.472
O 0.963 0.334 0.470
O 0.483 0.973 0.809
O 0.644 0.056 0.350
In has 4 or 6 O at 1.99–2.25 Å; Ag has 4 or 9 O at 2.24–2.67 Å; N has 3 O at 1.22–1.29 Å.

VASP's OSZICAR for S24 at 12 GPa, and the stress from its OUTCAR, to which the script adds a correction for the finite basis (the Pulay stress):
       N       E                     dE             d eps       ncg     rms          rms(c)
DAV:   1    -0.268095979585E+03   -0.26810E+03   -0.58050E+00 15952   0.257E+01    0.367E+00
DAV:   2    -0.268033463506E+03    0.62516E-01   -0.59720E-01 17368   0.112E+01    0.284E+00
DAV:   3    -0.268041908403E+03   -0.84449E-02   -0.14847E-01 17256   0.376E+00    0.213E+00
DAV:   4    -0.268047082566E+03   -0.51742E-02   -0.48298E-02 16832   0.372E+00    0.458E-01
DAV:   5    -0.268042748655E+03    0.43339E-02   -0.16168E-02 16592   0.223E+00    0.216E-01
DAV:   6    -0.268043111696E+03   -0.36304E-03   -0.34160E-03 17520   0.611E-01    0.139E-01
DAV:   7    -0.268043133152E+03   -0.21456E-04   -0.42526E-04 15720   0.250E-01    0.986E-02
DAV:   8    -0.268043138854E+03   -0.57021E-05   -0.75841E-05 11408   0.123E-01
   1 F= -.26804314E+03 E0= -.26804314E+03  d E =-.998188E-43
  in kB     114.90378   115.33627   115.28353     0.05907     0.18257     0.00599
  external pressure =      115.17 kB  Pullay stress =        0.00 kB

In2O3 at 12 GPa, as DFT relaxed it:
Pbcn; a 7.789, b 5.406, c 5.500, α 90.0, β 90.0, γ 90.0
In 8d 0.116 0.753 0.530
O 4c 0.000 0.955 0.250
O 8d 0.350 0.891 0.395
In has 6 O at 2.10–2.25 Å.

VASP's OSZICAR for In2O3 at 12 GPa, and the stress from its OUTCAR, to which the script adds a correction for the finite basis (the Pulay stress):
       N       E                     dE             d eps       ncg     rms          rms(c)
DAV:   1    -0.284423482726E+03   -0.28442E+03   -0.48926E+00  7192   0.384E+01    0.743E+00
DAV:   2    -0.284132456042E+03    0.29103E+00   -0.74738E-01  8184   0.212E+01    0.420E+00
DAV:   3    -0.284154134050E+03   -0.21678E-01   -0.39831E-01  8200   0.679E+00    0.402E+00
DAV:   4    -0.284173885948E+03   -0.19752E-01   -0.55814E-02  7568   0.556E+00    0.718E+00
DAV:   5    -0.284152335865E+03    0.21550E-01   -0.79691E-02  7096   0.950E+00    0.171E+00
DAV:   6    -0.284153216840E+03   -0.88097E-03   -0.15338E-02  8144   0.120E+00    0.108E+00
DAV:   7    -0.284153253007E+03   -0.36167E-04   -0.10162E-03  7968   0.489E-01    0.135E+00
DAV:   8    -0.284153020882E+03    0.23213E-03   -0.60550E-04  6416   0.954E-01    0.385E-01
DAV:   9    -0.284153006727E+03    0.14154E-04   -0.21141E-04  7336   0.291E-01    0.410E-02
DAV:  10    -0.284153003315E+03    0.34123E-05   -0.39956E-05  5128   0.855E-02
   1 F= -.28415300E+03 E0= -.28415300E+03  d E =-.315851E-11
  in kB     117.60332   117.76302   118.07226     0.00000     0.00000     0.00000
  external pressure =      117.81 kB  Pullay stress =        0.00 kB

AgNO3 at 12 GPa, as DFT relaxed it:
C2/c; a 6.079, b 7.045, c 5.388, α 90.0, β 121.9, γ 90.0
Ag 4e 0.500 0.574 0.250
N 4e 0.500 0.161 0.250
O 8f 0.343 0.255 0.288
O 4e 0.500 0.012 0.750
Ag has 6 O at 2.36–2.49 Å; N has 3 O at 1.22–1.26 Å.

VASP's OSZICAR for AgNO3 at 12 GPa, and the stress from its OUTCAR, to which the script adds a correction for the finite basis (the Pulay stress):
       N       E                     dE             d eps       ncg     rms          rms(c)
DAV:   1    -0.928817445405E+02   -0.92882E+02   -0.20876E+00  9256   0.204E+01    0.178E+00
DAV:   2    -0.928286692200E+02    0.53075E-01   -0.18155E-01 10704   0.803E+00    0.756E-01
DAV:   3    -0.928298890911E+02   -0.12199E-02   -0.28137E-02 10104   0.144E+00    0.389E-01
DAV:   4    -0.928296734639E+02    0.21563E-03   -0.25733E-03 10432   0.842E-01    0.143E-01
DAV:   5    -0.928295639458E+02    0.10952E-03   -0.36753E-04 11072   0.283E-01    0.189E-02
DAV:   6    -0.928295743975E+02   -0.10452E-04   -0.50243E-05 10488   0.613E-02    0.133E-02
DAV:   7    -0.928295790034E+02   -0.46059E-05   -0.18079E-06  5248   0.323E-02    0.437E-03
DAV:   8    -0.928295805858E+02   -0.15824E-05   -0.22920E-06  5280   0.133E-02
   1 F= -.92829581E+02 E0= -.92829581E+02  d E =-.160987E-54
  in kB     112.87127   113.12894   113.89996     0.00000     0.00000    -0.17944
  external pressure =      113.30 kB  Pullay stress =        0.00 kB

InN5O14 at 12 GPa, as DFT relaxed it:
I-4; a 8.002, b 8.002, c 5.782, α 90.0, β 90.0, γ 90.0
In 2b 0.000 0.000 0.500
N 8g 0.677 0.650 0.331
N 2d 0.000 0.500 0.750
O 8g 0.979 0.239 0.252
O 8g 0.241 0.753 0.036
O 8g 0.974 0.814 0.765
O 4f 0.000 0.500 0.944
In has 8 O at 2.15–2.39 Å; N has 2 or 3 O at 1.12–1.30 Å.

VASP's OSZICAR for InN5O14 at 12 GPa, and the stress from its OUTCAR, to which the script adds a correction for the finite basis (the Pulay stress):
       N       E                     dE             d eps       ncg     rms          rms(c)
DAV:   1    -0.155462661175E+03   -0.15546E+03   -0.30558E+00 10056   0.236E+01    0.221E+00
DAV:   2    -0.155435317339E+03    0.27344E-01   -0.32305E-01 10118   0.594E+00    0.137E+00
DAV:   3    -0.155438040947E+03   -0.27236E-02   -0.56697E-02 12496   0.207E+00    0.930E-01
DAV:   4    -0.155438732255E+03   -0.69131E-03   -0.50470E-03 12566   0.101E+00    0.176E-01
DAV:   5    -0.155438587572E+03    0.14468E-03   -0.84255E-04 12236   0.379E-01    0.106E-01
DAV:   6    -0.155438579689E+03    0.78827E-05   -0.16123E-04 12522   0.112E-01    0.437E-02
DAV:   7    -0.155438574150E+03    0.55390E-05   -0.74651E-06  6460   0.773E-02
   1 F= -.15543857E+03 E0= -.15543857E+03  d E =-.382244E-19
  in kB     116.65853   116.65853   116.64772     0.00013     0.00000    -0.00000
  external pressure =      116.65 kB  Pullay stress =        0.00 kB
